# Searches of neighbouring compositions: Dy5Al2N3F12

DFT here is VASP in r²SCAN+rVV10. “The potential” is a learned interatomic potential.

DyAlF6, as DFT relaxed it:
C2/m; a 14.342, b 3.635, c 8.188, α 90.0, β 123.6, γ 90.0
Dy 4i 0.329 0.500 0.909
Al 4i 0.932 0.500 0.629
F 4i 0.071 0.500 0.859
F 4i 0.364 0.000 0.762
F 4i 0.780 0.000 0.130
F 4i 0.800 0.500 0.405
F 4i 0.065 0.000 0.366
F 2a 0.000 0.000 0.000
F 2d 0.000 0.500 0.500
Dy has 9 F at 2.13–2.44 Å; Al has 6 F at 1.76–1.83 Å.

The relaxation of DyAlF6 on the coarser k-mesh, printed by the script:
step   energy/eV  volume/Å³  force/(eV/Å)  pressure/GPa  cycles
   1  -177.98587    180.092        0.2979         -1.09       9
   2  -178.00721    177.772        0.0116          0.04      11

VASP's OSZICAR for DyAlF6, on the final 7×4×4 k-mesh:
       N       E                     dE             d eps       ncg     rms          rms(c)
DAV:   1    -0.178013173801E+03   -0.17801E+03   -0.28591E+00 10960   0.180E+01    0.297E+00
DAV:   2    -0.178011057545E+03    0.21163E-02   -0.18803E-01 12728   0.383E+00    0.189E+00
DAV:   3    -0.178007946188E+03    0.31114E-02   -0.40607E-02 14560   0.167E+00    0.776E-01
DAV:   4    -0.178006989186E+03    0.95700E-03   -0.52676E-03 13000   0.794E-01    0.245E-01
DAV:   5    -0.178007110706E+03   -0.12152E-03   -0.46119E-04 12920   0.216E-01    0.457E-02
DAV:   6    -0.178007101553E+03    0.91533E-05   -0.17089E-05  9352   0.541E-02    0.284E-02
DAV:   7    -0.178007125921E+03   -0.24368E-04   -0.58085E-06  6584   0.283E-02    0.541E-03
DAV:   8    -0.178007123867E+03    0.20544E-05   -0.31110E-06  6328   0.153E-02
   1 F= -.17800712E+03 E0= -.17800712E+03  d E =-.378436E-17

Dy2NF3, as DFT relaxed it:
P21/c; a 6.703, b 7.754, c 6.609, α 90.0, β 109.4, γ 90.0
Dy 4e 0.719 0.394 0.505
Dy 4e 0.255 0.145 0.514
N 4e 0.629 0.636 0.629
F 4e 0.115 0.641 0.116
F 4e 0.355 0.890 0.375
F 4e 0.106 0.389 0.625
Dy has 7 N/F at 2.21–2.48 Å.

The relaxation of Dy2NF3 on the coarser k-mesh, printed by the script:
step   energy/eV  volume/Å³  force/(eV/Å)  pressure/GPa  cycles
   1  -412.24289    327.036        0.1513        -1.524       9
   2  -412.27414    323.656        0.0092         0.187       9
   3  -412.27411    324.065        0.0011        -0.097      13

VASP's OSZICAR for Dy2NF3, on the final 4×4×3 k-mesh:
       N       E                     dE             d eps       ncg     rms          rms(c)
DAV:   1    -0.412357110799E+03   -0.41236E+03   -0.55846E+00  6216   0.150E+01    0.487E+00
DAV:   2    -0.412279277771E+03    0.77833E-01   -0.60413E-01  6848   0.452E+00    0.279E+00
DAV:   3    -0.412280296669E+03   -0.10189E-02   -0.15723E-01  7448   0.223E+00    0.146E+00
DAV:   4    -0.412276844266E+03    0.34524E-02   -0.32272E-02  7024   0.109E+00    0.544E-01
DAV:   5    -0.412276651910E+03    0.19236E-03   -0.30942E-03  6856   0.238E-01    0.886E-02
DAV:   6    -0.412276635595E+03    0.16315E-04   -0.19406E-04  7152   0.953E-02    0.432E-02
DAV:   7    -0.412276645461E+03   -0.98663E-05   -0.14957E-04  6656   0.651E-02    0.433E-02
DAV:   8    -0.412276634014E+03    0.11447E-04   -0.60521E-05  5688   0.456E-02    0.723E-03
DAV:   9    -0.412276634897E+03   -0.88316E-06   -0.27501E-06  3192   0.131E-02
   1 F= -.41227663E+03 E0= -.41227663E+03  d E =-.226613E-15

AlF3, as DFT relaxed it:
R-3c; a 4.800, b 4.800, c 12.484, α 90.0, β 90.0, γ 120.0
Al 6b 0.333 0.667 0.167
F 18e 0.268 0.333 0.083
Al has 6 F at 1.80 Å.

The relaxation of AlF3 on the coarser k-mesh, printed by the script:
step  energy/eV  volume/Å³  force/(eV/Å)  pressure/GPa  cycles
   1    -61.468     86.626        0.0061         -1.54       9
   2   -61.4812     84.902        0.0246        -1.185      10
   3  -61.48818     82.774        0.0044         0.057      11
   4   -61.4883     83.037        0.0039         0.054      16

VASP's OSZICAR for AlF3, on the final 6×7×6 k-mesh:
       N       E                     dE             d eps       ncg     rms          rms(c)
DAV:   1    -0.614975742760E+02   -0.61498E+02   -0.84338E-01 13380   0.105E+01    0.131E+00
DAV:   2    -0.614891217035E+02    0.84526E-02   -0.40079E-02 16376   0.233E+00    0.151E+00
DAV:   3    -0.614881061219E+02    0.10156E-02   -0.33486E-03 16300   0.530E-01    0.937E-01
DAV:   4    -0.614882601610E+02   -0.15404E-03   -0.54274E-04 16312   0.346E-01    0.187E-01
DAV:   5    -0.614883569572E+02   -0.96796E-04   -0.25883E-04 16340   0.135E-01    0.703E-02
DAV:   6    -0.614883381910E+02    0.18766E-04   -0.63191E-06 11096   0.301E-02    0.136E-02
DAV:   7    -0.614883403288E+02   -0.21378E-05   -0.41491E-06  9184   0.421E-02
   1 F= -.61488340E+02 E0= -.61488340E+02  d E =-.341442E-28

The lowest of them:
P21/m; a 6.680, b 3.810, c 9.865, α 90.0, β 90.9, γ 90.0
Dy 2e 0.253 0.250 0.469
Dy 2e 0.432 0.750 0.824
Dy 2e 0.899 0.250 0.831
N 2e 0.746 0.750 0.757
F 2e 0.736 0.250 0.378
F 2e 0.458 0.750 0.409
F 2e 0.754 0.750 0.202
F 2e 0.572 0.250 0.932
F 2e 0.955 0.250 0.591
F 2e 0.907 0.250 0.066
Dy has 7 to 9 N/F at 2.21–2.51 Å.

The lowest states of the two searches for Dy2NF3, in the potential:
group  atoms  Å³/atom  meV/atom
P21/c     24    13.63       0.0
P21/c     24    13.63       0.0
C2/m      12    13.69       2.1
C2/m      12    13.70       2.1
Cmce      24    13.69       4.5
P1        30    13.66       5.0
Cm        18    13.69       9.7
Cm        18    13.69       9.7
P1        24    13.71       9.9
P1        24    13.74      12.3
P-1       24    13.85      14.1
P-1       24    13.68      14.1

The lowest of them:
P21/c; a 6.719, b 7.777, c 6.638, α 90.0, β 109.4, γ 90.0
Dy 4e 0.719 0.393 0.505
Dy 4e 0.256 0.145 0.516
N 4e 0.630 0.635 0.627
F 4e 0.118 0.640 0.114
F 4e 0.357 0.890 0.374
F 4e 0.104 0.389 0.629
Dy has 7 or 8 N/F at 2.21–2.50 Å.

The lowest of them:
P-1; a 6.761, b 6.847, c 7.818, α 89.3, β 72.6, γ 80.1
Dy 2i 0.221 0.396 0.836
Dy 2i 0.258 0.880 0.555
Dy 2i 0.237 0.374 0.291
Dy 2i 0.221 0.859 0.096
N 2i 0.867 0.431 0.904
F 2i 0.146 0.534 0.575
F 2i 0.657 0.974 0.709
F 2i 0.391 0.653 0.301
F 2i 0.387 0.692 0.754
F 2i 0.164 0.063 0.865
F 2i 0.974 0.823 0.784
F 2i 0.423 0.217 0.008
F 2i 0.009 0.850 0.408
F 2i 0.383 0.180 0.558
Dy has 6 to 10 N/F at 2.17–2.59 Å.

The lowest of them:
P-1; a 6.800, b 7.858, c 8.801, α 76.4, β 73.6, γ 73.4
Dy 2i 0.926 0.841 0.208
Dy 2i 0.692 0.559 0.629
Dy 2i 0.935 0.335 0.213
Dy 2i 0.486 0.257 0.999
Dy 2i 0.694 0.050 0.622
N 2i 0.740 0.757 0.751
F 2i 0.352 0.123 0.569
F 2i 0.629 0.315 0.412
F 2i 0.209 0.617 0.149
F 2i 0.860 0.642 0.056
F 2i 0.412 0.569 0.875
F 2i 0.881 0.553 0.363
F 2i 0.400 0.043 0.866
F 2i 0.932 0.054 0.368
F 2i 0.231 0.930 0.149
F 2i 0.890 0.135 0.078
F 2i 0.488 0.675 0.284
F 2i 0.906 0.268 0.581
Dy has 7 to 10 N/F at 2.21–2.53 Å.

The lowest states of the two searches for Dy3N2F3, in the potential:
group  atoms  Å³/atom  meV/atom
P21/m     16    13.61       0.0
P21/m     16    14.62       0.3
Pm        16    13.91       4.8
Cm        16    13.93       6.0
Cm        24    13.87      10.8
C2/m      16    13.79      11.9
Pm        16    13.95      13.8
Cm        32    13.62      14.1
Cm        16    13.44      15.7
Cm        16    13.96      18.1
C2/m      16    13.57      18.3
Cm        16    13.76      19.6

The lowest of them:
P21/m; a 6.975, b 3.477, c 9.091, α 90.0, β 99.0, γ 90.0
Dy 2e 0.054 0.250 0.852
Dy 2e 0.568 0.750 0.812
Dy 2e 0.724 0.750 0.503
N 2e 0.879 0.750 0.888
N 2e 0.577 0.250 0.637
F 2e 0.960 0.250 0.592
F 2e 0.236 0.750 0.695
F 2e 0.399 0.250 0.915
Dy has 5 to 8 N/F at 2.17–2.55 Å.

The lowest states of the two searches for Dy4N3F3, in the potential:
group  atoms  Å³/atom  meV/atom
P1        30    13.99       0.0
C2        20    14.27       2.9
P21/m     20    14.02       4.0
P21/m     20    14.02       4.0
C2/m      20    13.99       4.2
Cm        30    14.06       5.1
P1        30    13.99       6.1
P-1       20    14.09       8.1
P-1       20    14.09       8.1
Cm        30    14.00       8.5
C2        20    13.81       9.2
Pc        20    14.02      10.8

The lowest of them:
P1; a 7.082, b 7.265, c 8.794, α 90.0, β 74.2, γ 75.3
Dy 0.422 0.144 0.348
Dy 0.390 0.653 0.367
Dy 0.932 0.999 0.289
Dy 0.921 0.534 0.290
Dy 0.058 0.502 0.716
Dy 0.073 0.969 0.713
Dy 0.572 0.357 0.621
Dy 0.605 0.855 0.632
Dy 0.730 0.833 0.020
Dy 0.735 0.303 0.042
Dy 0.238 0.685 0.987
Dy 0.271 0.186 0.967
N 0.136 0.713 0.244
N 0.007 0.005 0.003
N 0.660 0.835 0.343
N 0.644 0.346 0.334
N 0.357 0.160 0.683
N 0.861 0.791 0.760
N 0.334 0.664 0.654
N 0.012 0.489 0.001
N 0.524 0.122 0.091
F 0.192 0.971 0.443
F 0.115 0.221 0.249
F 0.188 0.431 0.447
F 0.864 0.282 0.763
F 0.811 0.070 0.556
F 0.805 0.532 0.563
F 0.544 0.617 0.092
F 0.482 0.407 0.891
F 0.454 0.865 0.899
Dy has 5 to 7 N/F at 2.17–2.61 Å.

The lowest states of the two searches for Dy5N2F9, in the potential:
group  atoms  Å³/atom  meV/atom
P1        64    13.03       0.0
P1        64    13.01       0.7
P1        64    13.06       1.2
P1        64    13.00       1.3
P1        64    12.97       1.4
P1        64    12.96       2.9
P1        32    13.29       8.7
P1        32    13.16       8.9
P-1       32    13.34      10.2
P1        32    13.15      10.3
P1        32    13.21      11.5
P-1       32    13.65      12.5

The lowest of them:
P1; a 6.727, b 8.685, c 15.106, α 96.5, β 98.5, γ 104.6
Dy 0.637 0.021 0.142
Dy 0.455 0.393 0.791
Dy 0.187 0.229 0.090
Dy 0.691 0.434 0.036
Dy 0.298 0.601 0.990
Dy 0.793 0.802 0.932
Dy 0.384 0.016 0.879
Dy 0.510 0.614 0.227
Dy 0.076 0.796 0.203
Dy 0.932 0.185 0.839
Dy 0.159 0.054 0.648
Dy 0.999 0.437 0.304
Dy 0.661 0.242 0.594
Dy 0.205 0.419 0.546
Dy 0.817 0.608 0.496
Dy 0.314 0.785 0.430
Dy 0.885 0.016 0.389
Dy 0.020 0.604 0.732
Dy 0.589 0.825 0.699
Dy 0.453 0.208 0.339
N 0.224 0.157 0.794
N 0.408 0.460 0.092
N 0.570 0.568 0.933
N 0.677 0.956 0.837
N 0.924 0.466 0.601
N 0.084 0.565 0.443
N 0.379 0.280 0.638
N 0.241 0.660 0.286
F 0.722 0.785 0.149
F 0.104 0.069 0.950
F 0.898 0.985 0.065
F 0.834 0.542 0.188
F 0.263 0.337 0.248
F 0.483 0.157 0.039
F 0.888 0.271 0.120
F 0.155 0.470 0.836
F 0.818 0.076 0.680
F 0.632 0.260 0.899
F 0.736 0.653 0.776
F 0.502 0.870 0.994
F 0.284 0.048 0.177
F 0.114 0.770 0.888
F 0.021 0.359 0.976
F 0.980 0.664 0.046
F 0.199 0.972 0.341
F 0.355 0.782 0.130
F 0.261 0.850 0.734
F 0.929 0.076 0.247
F 0.532 0.071 0.457
F 0.661 0.809 0.441
F 0.344 0.586 0.708
F 0.776 0.354 0.757
F 0.797 0.251 0.386
F 0.847 0.776 0.308
F 0.633 0.253 0.225
F 0.573 0.975 0.289
F 0.170 0.248 0.404
F 0.061 0.888 0.492
F 0.955 0.149 0.535
F 0.647 0.492 0.342
F 0.542 0.376 0.478
F 0.486 0.651 0.557
F 0.427 0.952 0.601
F 0.885 0.789 0.641
Dy has 5 to 10 N/F at 2.11–2.61 Å.

The lowest states of the two searches for DyAlF6, in the potential:
group  atoms  Å³/atom  meV/atom
C2/m      16    11.26       0.0
Cmcm      16    10.71      13.7
R-3        8    14.11      22.5
R-3        8    14.11      22.5
P21/c     16    14.49      23.5
P21/c     16    14.52      23.5
P-1       48    14.68      24.0
P1        16    12.01      25.6
P21/c     32    11.70      27.1
C2/m      16    11.53      27.7
P-31c     16    13.26      28.1
Pc        32    12.85      29.3

The lowest of them:
C2/m; a 14.477, b 3.641, c 8.203, α 90.0, β 123.6, γ 90.0
Dy 4i 0.330 0.500 0.909
Al 4i 0.933 0.500 0.629
F 4i 0.070 0.500 0.858
F 4i 0.365 0.000 0.760
F 4i 0.777 0.000 0.128
F 4i 0.803 0.500 0.405
F 4i 0.065 0.000 0.366
F 2a 0.000 0.000 0.000
F 2d 0.000 0.500 0.500
Dy has 9 F at 2.14–2.45 Å; Al has 6 F at 1.76–1.83 Å.

The lowest of them:
C2/m; a 7.975, b 3.619, c 9.303, α 90.0, β 94.6, γ 90.0
Dy 4i 0.770 0.500 0.684
Al 2a 0.000 0.000 0.000
F 4i 0.929 0.500 0.321
F 2b 0.000 0.500 0.000
F 4i 0.622 0.500 0.176
F 4i 0.824 0.000 0.099
F 4i 0.846 0.000 0.550
Dy has 9 F at 2.20–2.41 Å; Al has 6 F at 1.74–1.83 Å.

The lowest states of the two searches for Al2NF3, in the potential:
group  atoms  Å³/atom  meV/atom
Immm      12    10.93       0.0
Immm      12    10.93       0.0
P21       24    10.24       0.8
P-1       12    11.15       2.4
P-1       12    11.15       2.4
P21/c     48    11.40       4.9
P21/c     48    11.40       4.9
P21       24    10.31       5.6
P21/c     24    11.15       8.9
P1        24    11.04      11.6
Cmce      24    10.98      12.6
Immm      12    10.87      12.7

The lowest of them:
Immm; a 5.445, b 5.612, c 8.582, α 90.0, β 90.0, γ 90.0
Al 4h 0.500 0.738 0.000
Al 4j 0.000 0.500 0.855
N 4f 0.250 0.500 0.000
F 8l 0.500 0.770 0.778
F 4e 0.290 0.000 0.000
Al has 4 or 6 N/F at 1.73–1.91 Å.

The lowest states of the two searches for Dy2AlN3, in the potential:
group  atoms  Å³/atom  meV/atom
Pca21     24    13.41       0.0
Pnma      24    12.51      28.2
Pnma      24    12.51      28.2
C2/c      24    13.02      28.9
C2/c      24    13.02      28.9
C2/m      12    12.45      30.0
C2/m      12    12.45      30.0
Pmmn      12    12.61      30.8
Pmn21     12    13.09      31.3
Cmc21     12    13.44      33.0
C2/c      48    13.02      35.6
P21       24    13.54      37.7

The lowest of them:
Pca21; a 5.094, b 12.765, c 4.950, α 90.0, β 90.0, γ 90.0
Dy 4a 0.016 0.721 0.466
Dy 4a 0.508 0.906 0.463
Al 4a 0.572 0.564 0.504
N 4a 0.588 0.555 0.878
N 4a 0.485 0.716 0.455
N 4a 0.991 0.908 0.457
Dy has 5 or 6 N at 2.22–2.64 Å; Al has 4 N at 1.83–2.01 Å.

The lowest states of the two searches for DyAlNF3, in the potential:
group  atoms  Å³/atom  meV/atom
P21       24    12.36       0.0
P21       24    12.36       0.0
Pc        24    12.39       0.7
Pc        24    12.39       0.7
P21       24    12.18       6.3
P21       24    12.38       6.6
Cc        48    11.74       6.6
P1        24    12.23       8.4
P1        24    12.23       8.4
P1        48    11.91       8.6
P1        24    12.06       9.1
Pc        24    12.43       9.7

The lowest of them:
P21; a 6.057, b 5.360, c 9.205, α 90.0, β 97.0, γ 90.0
Dy 2a 0.054 0.109 0.320
Dy 2a 0.465 0.079 0.679
Al 2a 0.353 0.919 0.000
Al 2a 0.860 0.939 0.956
N 2a 0.586 0.095 0.941
N 2a 0.108 0.095 0.053
F 2a 0.139 0.878 0.532
F 2a 0.364 0.307 0.466
F 2a 0.854 0.993 0.755
F 2a 0.809 0.822 0.270
F 2a 0.745 0.323 0.196
F 2a 0.623 0.441 0.704
Dy has 8 N/F at 2.15–2.52 Å; Al has 4 N/F at 1.83–1.89 Å.
